# More states and competing phases in DFT: CaAlSClO

DFT here is VASP in r²SCAN+rVV10.

AlClO, as DFT relaxed it:
Pmmn (origin choice 1); a 3.139, b 3.611, c 7.787, α 90.0, β 90.0, γ 90.0
Al 2b 0.500 0.000 0.895
Cl 2a 0.000 0.000 0.680
O 2a 0.500 0.500 0.950
Al has 6 Cl/O at 1.86–2.29 Å.

The relaxation of AlClO on the coarser k-mesh, printed by the script:
step  energy/eV  volume/Å³  force/(eV/Å)  pressure/GPa  cycles
   1  -52.49275     91.303        0.1141        -1.508       9
   2  -52.50054     89.482        0.1156        -0.938      11
   3  -52.50444     87.822        0.0042         0.155       9
   4  -52.50458     88.246         0.003         0.042      10

VASP's OSZICAR for AlClO, on the final 7×6×3 k-mesh:
       N       E                     dE             d eps       ncg     rms          rms(c)
DAV:   1    -0.525452700044E+02   -0.52545E+02   -0.10543E+00  2896   0.804E+00    0.196E+00
DAV:   2    -0.525163073898E+02    0.28963E-01   -0.10698E-01  2944   0.242E+00    0.178E+00
DAV:   3    -0.525100598061E+02    0.62476E-02   -0.99964E-03  2928   0.799E-01    0.927E-01
DAV:   4    -0.525084864124E+02    0.15734E-02   -0.26304E-03  3328   0.673E-01    0.165E-01
DAV:   5    -0.525084144662E+02    0.71946E-04   -0.83164E-04  2976   0.192E-01    0.794E-02
DAV:   6    -0.525084124649E+02    0.20013E-05   -0.10031E-04  3232   0.851E-02    0.368E-02
DAV:   7    -0.525084118331E+02    0.63178E-06   -0.92415E-06  3328   0.281E-02
   1 F= -.52508412E+02 E0= -.52508412E+02  d E =-.163936E-23

CaO, as DFT relaxed it:
Fm-3m; a 4.777, b 4.777, c 4.777, α 90.0, β 90.0, γ 90.0
Ca 4a 0.000 0.000 0.000
O 4b 0.500 0.000 0.000
Ca has 6 O at 2.39 Å.

The relaxation of CaO on the coarser k-mesh, printed by the script:
step  energy/eV  volume/Å³  force/(eV/Å)  pressure/GPa  cycles
   1    -24.029     27.598             0        -1.466       8
   2  -24.03056      27.25             0         0.041      10

VASP's OSZICAR for CaO, on the final 8×8×8 k-mesh:
       N       E                     dE             d eps       ncg     rms          rms(c)
DAV:   1    -0.240864513379E+02   -0.24086E+02   -0.12873E+00  2320   0.599E+00    0.151E+00
DAV:   2    -0.240338835328E+02    0.52568E-01   -0.37497E-01  2912   0.306E+00    0.105E+00
DAV:   3    -0.240309543034E+02    0.29292E-02   -0.92681E-03  2672   0.598E-01    0.353E-01
DAV:   4    -0.240305406448E+02    0.41366E-03   -0.12870E-03  2736   0.309E-01    0.766E-02
DAV:   5    -0.240305692726E+02   -0.28628E-04   -0.12691E-04  2800   0.535E-02    0.267E-02
DAV:   6    -0.240305780617E+02   -0.87891E-05   -0.19935E-05  2352   0.396E-02    0.663E-03
DAV:   7    -0.240305776642E+02    0.39753E-06   -0.89534E-07  2160   0.656E-03
   1 F= -.24030578E+02 E0= -.24030578E+02  d E =-.964131E-44

Al2S3, as DFT relaxed it:
I41/amd (origin choice 1); a 7.052, b 7.052, c 29.659, α 90.0, β 90.0, γ 90.0
Al 8e 0.500 0.000 0.920
Al 16h 0.771 0.500 0.543
Al 8d 0.250 0.500 0.875
S 16h 0.758 0.500 0.625
S 16h 0.500 0.770 0.712
S 16h 0.237 0.500 0.953
Al has 4 or 6 S at 2.26–2.51 Å.

The relaxation of Al2S3 on the coarser k-mesh, printed by the script:
step   energy/eV  volume/Å³  force/(eV/Å)  pressure/GPa  cycles
   1  -344.77332    743.526        0.0699        -0.763      11
   2  -344.75828    728.755        0.0747         0.934       8
   3  -344.79565      737.4        0.0064         0.094      10

VASP's OSZICAR for Al2S3, on the final 4×4×2 k-mesh:
       N       E                     dE             d eps       ncg     rms          rms(c)
DAV:   1    -0.345207377905E+03   -0.34521E+03   -0.87386E+00  3080   0.783E+00    0.693E+00
DAV:   2    -0.345219841329E+03   -0.12463E-01   -0.30704E-01  3520   0.148E+00    0.514E+00
DAV:   3    -0.345228678256E+03   -0.88369E-02   -0.12032E-01  3208   0.852E-01    0.116E+00
DAV:   4    -0.345224164283E+03    0.45140E-02   -0.27817E-02  3216   0.362E-01    0.576E-01
DAV:   5    -0.345224335409E+03   -0.17113E-03   -0.15412E-03  3792   0.886E-02    0.625E-01
DAV:   6    -0.345224367476E+03   -0.32067E-04   -0.52050E-05  2904   0.183E-02    0.649E-01
DAV:   7    -0.345224186673E+03    0.18080E-03   -0.84229E-04  3424   0.672E-02    0.116E+00
DAV:   8    -0.345225404306E+03   -0.12176E-02   -0.26054E-03  3464   0.125E-01    0.675E-01
DAV:   9    -0.345226145835E+03   -0.74153E-03   -0.80250E-04  3488   0.595E-02    0.142E+00
DAV:  10    -0.345225629462E+03    0.51637E-03   -0.13939E-04  3344   0.287E-02    0.114E+00
DAV:  11    -0.345225141868E+03    0.48759E-03   -0.23551E-04  3552   0.337E-02    0.791E-01
DAV:  12    -0.345224859230E+03    0.28264E-03   -0.14701E-04  3552   0.265E-02    0.534E-01
DAV:  13    -0.345224785582E+03    0.73648E-04   -0.19122E-05  1800   0.107E-02    0.452E-01
DAV:  14    -0.345224737899E+03    0.47683E-04   -0.10408E-05  1688   0.770E-03    0.403E-01
DAV:  15    -0.345224587193E+03    0.15071E-03   -0.88038E-05  3248   0.192E-02    0.188E-01
DAV:  16    -0.345224554227E+03    0.32966E-04   -0.19055E-05  1776   0.988E-03    0.126E-01
DAV:  17    -0.345224518188E+03    0.36039E-04   -0.10900E-05  1680   0.834E-03    0.495E-02
DAV:  18    -0.345224507795E+03    0.10393E-04   -0.68219E-06  1680   0.637E-03
   1 F= -.34522451E+03 E0= -.34522451E+03  d E =-.197480E-18

AlCl3, as DFT relaxed it:
C2/m; a 5.918, b 10.242, c 6.110, α 90.0, β 108.5, γ 90.0
Al 4g 0.500 0.667 0.000
Cl 4i 0.783 0.000 0.770
Cl 8j 0.753 0.178 0.228
Al has 6 Cl at 2.32 Å.

The relaxation of AlCl3 on the coarser k-mesh, printed by the script:
step  energy/eV  volume/Å³  force/(eV/Å)  pressure/GPa  cycles
   1  -62.47489    187.398        0.0338        -0.954      10
   2    -62.493    183.665        0.0325          -0.7       9
   3  -62.51008    177.562        0.0115        -0.188      10
   4  -62.51147    175.626        0.0035         0.114      10

VASP's OSZICAR for AlCl3, on the final 5×5×4 k-mesh:
       N       E                     dE             d eps       ncg     rms          rms(c)
DAV:   1    -0.625179351897E+02   -0.62518E+02   -0.14546E+00  2784   0.739E+00    0.257E+00
DAV:   2    -0.625124385553E+02    0.54966E-02   -0.58891E-02  3224   0.120E+00    0.185E+00
DAV:   3    -0.625120370918E+02    0.40146E-03   -0.18784E-02  3352   0.656E-01    0.584E-01
DAV:   4    -0.625115973000E+02    0.43979E-03   -0.20455E-03  3440   0.228E-01    0.168E-01
DAV:   5    -0.625115905013E+02    0.67987E-05   -0.30763E-04  3368   0.725E-02    0.789E-02
DAV:   6    -0.625115860334E+02    0.44680E-05   -0.27871E-05  3304   0.263E-02    0.273E-02
DAV:   7    -0.625115832962E+02    0.27372E-05   -0.35941E-06  2184   0.878E-03    0.466E-03
DAV:   8    -0.625115841405E+02   -0.84431E-06   -0.57508E-07  2096   0.427E-03
   1 F= -.62511584E+02 E0= -.62511584E+02  d E =-.438309E-14

CaCl2, as DFT relaxed it:
Pnnm; a 6.161, b 6.456, c 4.121, α 90.0, β 90.0, γ 90.0
Ca 2a 0.500 0.500 0.500
Cl 4g 0.763 0.160 0.500
Ca has 6 Cl at 2.73 Å.

The relaxation of CaCl2 on the coarser k-mesh, printed by the script:
step  energy/eV  volume/Å³  force/(eV/Å)  pressure/GPa  cycles
   1  -63.01121    170.671         0.012        -0.782       7
   2  -63.02443    167.278        0.0169        -0.189      11
   3  -63.03375    164.061        0.0095         0.109      13
   4  -63.03354    163.362        0.0132         0.033      13
   5  -63.03417    163.932         0.003         0.059      11

VASP's OSZICAR for CaCl2, on the final 6×4×4 k-mesh:
       N       E                     dE             d eps       ncg     rms          rms(c)
DAV:   1    -0.630668337734E+02   -0.63067E+02   -0.16823E+00  3200   0.729E+00    0.218E+00
DAV:   2    -0.630387283201E+02    0.28105E-01   -0.82902E-02  4664   0.275E+00    0.175E+00
DAV:   3    -0.630351180068E+02    0.36103E-02   -0.39269E-02  4520   0.748E-01    0.305E-01
DAV:   4    -0.630346391369E+02    0.47887E-03   -0.43669E-03  4488   0.395E-01    0.359E-01
DAV:   5    -0.630346784776E+02   -0.39341E-04   -0.29883E-04  4872   0.105E-01    0.239E-01
DAV:   6    -0.630346258457E+02    0.52632E-04   -0.25148E-04  4096   0.662E-02    0.277E-02
DAV:   7    -0.630346264720E+02   -0.62630E-06   -0.11418E-05  3456   0.205E-02
   1 F= -.63034626E+02 E0= -.63034626E+02  d E =-.356481E-30
